# A search for the whole electrode reaction for S1: Ce3Tl2Zn2O9

Its self-consistent runs, the preliminary ones and those for corrections included. Energies and band edges depend on the cutoff and k-points, and different programs and functionals share no zero
| Program | Functional | Cutoff (eV) | Cell | Å³/atom | k-points | Energy (eV) | Pressure (GPa) | Largest force (eV/Å) |
| --- | --- | --- | --- | --- | --- | --- | --- | --- |
| VASP | r2scan+rvv10 (spin) | 500 | Ce1O2 | 13.376 | 10 | −53.44395 |  | 0.0000 |
| VASP | r2scan+rvv10 | 600 | Ce1O2 | 13.320 | 8 | −53.45050 | −0.011 | 0.0000 |
| VASP | r2scan+rvv10 | 600 | Ce1O2 | 13.320 | 29 | −53.45073 | −0.040 | 0.0000 |
| VASP | r2scan+rvv10 (spin) | 500 | Tl4O2 | 23.968 | 8 | −226.03587 |  | 0.0510 |
| VASP | r2scan+rvv10 | 600 | Tl4O2 | 22.494 | 8 | −226.08005 | −0.036 | 0.0065 |
| VASP | r2scan+rvv10 | 600 | Tl4O2 | 22.494 | 21 | −226.05243 | 0.112 | 0.0413 |
| VASP | r2scan+rvv10 (spin) | 500 | Zn2O2 | 11.788 | 21 | −35.15906 |  | 0.0176 |
| VASP | r2scan+rvv10 | 600 | Zn2O2 | 11.757 | 10 | −35.15202 | −0.087 | 0.0009 |
| VASP | r2scan+rvv10 | 600 | Zn2O2 | 11.757 | 48 | −35.15797 | −0.015 | 0.0007 |
| VASP | r2scan+rvv10 (spin) | 500 | Li2O1 | 7.961 | 16 | −19.90133 |  | 0.0000 |
| VASP | r2scan+rvv10 | 600 | Li2O1 | 7.968 | 10 | −19.90801 | 0.002 | 0.0000 |
| VASP | r2scan+rvv10 | 600 | Li2O1 | 7.968 | 35 | −19.90823 | 0.003 | 0.0000 |
| VASP | r2scan+rvv10 (spin) | 500 | Li26Tl6 | 18.381 | 3 | −428.03733 |  | 0.1076 |
| VASP | r2scan+rvv10 | 600 | Li26Tl6 | 18.016 | 3 | −428.42109 | 0.024 | 0.0071 |
| VASP | r2scan+rvv10 | 600 | Li26Tl6 | 18.016 | 10 | −428.09430 | −0.121 | 0.0305 |
| VASP | r2scan+rvv10 (spin) | 500 | Li2Zn2 | 14.240 | 10 | −25.86136 |  | 0.0000 |
| VASP | r2scan+rvv10 | 600 | Li2Zn2 | 14.127 | 10 | −25.86707 | 0.001 | 0.0000 |
| VASP | r2scan+rvv10 (spin) | 500 | Li2Zn2 | 14.127 | 22 | −25.86771 |  | 0.0000 |
| VASP | r2scan+rvv10 | 500 | Li2Zn2 | 14.127 | 22 | −25.86771 |  | 0.0000 |
| VASP | r2scan+rvv10 | 600 | Li2Zn2 | 14.127 | 73 | −25.89588 | −0.265 | 0.0000 |
| VASP | r2scan+rvv10 (spin) | 500 | Li4Ce4O8 | 12.603 | 11 | −233.61824 |  | 0.0711 |
| VASP | r2scan+rvv10 (spin) | 600 | Li4Ce4O8 | 12.504 | 11 | −233.68752 | −0.010 | 0.0139 |
| VASP | r2scan+rvv10 (spin) | 600 | Li4Ce4O8 | 12.504 | 46 | −233.68774 | −0.008 | 0.0128 |
| VASP | r2scan+rvv10 | 500 | Li4Ce4O8 | 12.504 | 17 | −231.60278 |  | 0.2529 |
| VASP | r2scan+rvv10 (spin) | 500 | Li4Ce4O8 | 12.504 | 17 | −233.65182 |  | 0.0316 |
| VASP | r2scan+rvv10 (spin) | 500 | Li4Ce4O8 | 12.504 | 17 | −233.63278 |  | 0.0304 |
| VASP | r2scan+rvv10 (spin) | 500 | Li4Ce4O8 | 12.504 | 17 | −233.64124 |  | 0.0331 |
| VASP | r2scan+rvv10 (spin) | 500 | Li4Ce4O8 | 12.504 | 17 | −233.63750 |  | 0.0311 |
| VASP | r2scan+rvv10 (spin) | 600 | Li4Ce4O8 | 12.504 | 36 | −233.68769 | −0.010 | 0.0127 |
| VASP | r2scan+rvv10 (spin) | 500 | Ce1O1 | 15.311 | 16 | −42.60012 |  | 0.0000 |
| VASP | r2scan+rvv10 (spin) | 600 | Ce1O1 | 15.235 | 29 | −42.61709 | 0.027 | 0.0000 |
| VASP | r2scan+rvv10 | 500 | Ce1O1 | 15.235 | 22 | −42.61327 |  | 0.0000 |
| VASP | r2scan+rvv10 (spin) | 500 | Ce1O1 | 15.235 | 22 | −42.61528 |  | 0.0000 |
| VASP | r2scan+rvv10 (spin) | 500 | Ce1O1 | 15.235 | 22 | −42.61513 |  | 0.0000 |
| VASP | r2scan+rvv10 (spin) | 500 | Ce2O2 | 15.235 | 32 | −85.25817 |  | 0.0000 |
| VASP | r2scan+rvv10 (spin) | 500 | Ce2O2 | 15.235 | 35 | −85.29352 |  | 0.0000 |
| VASP | r2scan+rvv10 (spin) | 500 | Ce1O1 | 15.235 | 29 | −42.61238 |  | 0.0000 |
| VASP | r2scan+rvv10 (spin) | 600 | Ce2O2 | 15.207 | 16 | −85.20526 | 0.041 | 0.0000 |
| VASP | r2scan+rvv10 (spin) | 600 | Ce2O2 | 15.576 | 16 | −85.26838 | 0.070 | 0.0000 |
| VASP | r2scan+rvv10 (spin) | 600 | Ce2O2 | 15.576 | 169 | −85.31429 | −0.211 | 0.0000 |
| VASP | r2scan+rvv10 (spin) | 500 | Li16O8 | 7.962 | 12 | −159.20865 |  | 0.0279 |
| VASP | r2scan+rvv10 | 600 | Li16O8 | 7.965 | 8 | −159.26018 | −0.021 | 0.0316 |
| VASP | r2scan+rvv10 | 600 | Li16O8 | 7.965 | 27 | −159.26097 | −0.023 | 0.0314 |
| VASP | r2scan+rvv10 (spin) | 500 | Li2Ce1Zn4 | 17.391 | 9 | −74.40007 |  | 0.0839 |
| VASP | r2scan+rvv10 (spin) | 600 | Li2Ce1Zn4 | 17.124 | 15 | −74.46081 | −0.005 | 0.0046 |
| VASP | r2scan+rvv10 | 500 | Li2Ce1Zn4 | 17.124 | 36 | −74.33059 |  | 0.0761 |
| VASP | r2scan+rvv10 (spin) | 500 | Li2Ce1Zn4 | 17.124 | 36 | −74.42732 |  | 0.0427 |
| VASP | r2scan+rvv10 (spin) | 500 | Li4Ce2Zn8 | 17.124 | 42 | −148.89124 |  | 0.0330 |
| VASP | r2scan+rvv10 (spin) | 500 | Li4Ce2Zn8 | 17.124 | 24 | −148.78014 |  | 0.0621 |
| VASP | r2scan+rvv10 (spin) | 600 | Li4Ce2Zn8 | 17.124 | 55 | −148.91970 | −0.090 | 0.0192 |
| VASP | r2scan+rvv10 (spin) | 500 | Li3Tl1 | 18.099 | 8 | −65.79491 |  | 0.0000 |
| VASP | r2scan+rvv10 (spin) | 600 | Li3Tl1 | 18.146 | 10 | −65.77781 | −0.000 | 0.0000 |
| VASP | r2scan+rvv10 (spin) | 600 | Li3Tl1 | 18.147 | 10 | −65.77781 | −0.007 | 0.0000 |
| VASP | r2scan+rvv10 | 600 | Li3Tl1 | 18.146 | 72 | −65.81104 | −0.150 | 0.0000 |
| VASP | r2scan+rvv10 (spin) | 500 | Ce2Li2Zn15 | 16.156 | 6 | −201.94257 |  | 0.0656 |
| VASP | r2scan+rvv10 (spin) | 600 | Ce2Li2Zn15 | 15.796 | 8 | −201.95110 | 0.044 | 0.0214 |
| VASP | r2scan+rvv10 | 500 | Ce2Li2Zn15 | 15.796 | 16 | −201.69665 |  | 0.0545 |
| VASP | r2scan+rvv10 (spin) | 500 | Ce2Li2Zn15 | 15.796 | 16 | −201.89339 |  | 0.0589 |
| VASP | r2scan+rvv10 (spin) | 500 | Ce2Li2Zn15 | 15.796 | 16 | −202.04268 |  | 0.0976 |
| VASP | r2scan+rvv10 (spin) | 500 | Ce4Li4Zn30 | 15.796 | 10 | −403.83413 |  | 0.0718 |
| VASP | r2scan+rvv10 (spin) | 500 | Ce2Li2Zn15 | 15.796 | 17 | −201.89377 |  | 0.0636 |
| VASP | r2scan+rvv10 (spin) | 500 | Ce4Li4Zn30 | 15.796 | 10 | −403.69776 |  | 0.0604 |
| VASP | r2scan+rvv10 (spin) | 600 | Ce2Li2Zn15 | 15.796 | 26 | −201.85878 | 0.484 | 0.0505 |
